# A search under pressure: Dy5Al2N3F12

DFT here is VASP in r²SCAN+rVV10.

P1 at 5 GPa, as DFT relaxed it:
P1; a 6.748, b 6.929, c 11.019, α 87.7, β 83.7, γ 80.9
Dy 0.271 0.524 0.287
Dy 0.803 0.894 0.310
Dy 0.890 0.513 0.104
Dy 0.226 0.007 0.467
Dy 0.222 0.100 0.133
Dy 0.742 0.556 0.785
Dy 0.276 0.900 0.807
Dy 0.374 0.482 0.616
Dy 0.769 0.062 0.997
Dy 0.757 0.104 0.620
Al 0.822 0.310 0.332
Al 0.437 0.593 0.013
Al 0.259 0.369 0.905
Al 0.904 0.541 0.511
N 0.880 0.207 0.176
N 0.921 0.546 0.331
N 0.242 0.432 0.079
N 0.705 0.435 0.606
N 0.398 0.569 0.841
N 0.903 0.104 0.430
F 0.794 0.791 0.523
F 0.453 0.150 0.557
F 0.203 0.679 0.467
F 0.556 0.004 0.156
F 0.291 0.831 0.019
F 0.503 0.844 0.375
F 0.138 0.356 0.512
F 0.927 0.823 0.113
F 0.173 0.855 0.269
F 0.292 0.203 0.307
F 0.552 0.395 0.372
F 0.527 0.617 0.165
F 0.444 0.136 0.937
F 0.093 0.142 0.948
F 0.660 0.737 0.974
F 0.074 0.021 0.659
F 0.620 0.889 0.759
F 0.970 0.852 0.869
F 0.661 0.395 0.996
F 0.382 0.798 0.620
F 0.271 0.255 0.759
F 0.788 0.217 0.811
F 0.001 0.482 0.899
F 0.022 0.607 0.663
Dy has 7 to 9 N/F at 2.15–2.66 Å; Al has 4 to 6 N/F at 1.77–2.03 Å.

VASP's OSZICAR for P1 at 5 GPa, and the stress from its OUTCAR, to which the script adds a correction for the finite basis (the Pulay stress):
       N       E                     dE             d eps       ncg     rms          rms(c)
DAV:   1    -0.625080255547E+03   -0.62508E+03   -0.95365E+00 10504   0.160E+01    0.605E+00
DAV:   2    -0.624996572379E+03    0.83683E-01   -0.98334E-01 11688   0.472E+00    0.365E+00
DAV:   3    -0.624994056547E+03    0.25158E-02   -0.30113E-01 12504   0.233E+00    0.213E+00
DAV:   4    -0.624986552039E+03    0.75045E-02   -0.55655E-02 11864   0.116E+00    0.824E-01
DAV:   5    -0.624986476952E+03    0.75087E-04   -0.44322E-03 11888   0.270E-01    0.197E-01
DAV:   6    -0.624986444823E+03    0.32129E-04   -0.51964E-04 12200   0.110E-01    0.114E-01
DAV:   7    -0.624986431858E+03    0.12965E-04   -0.76634E-05  8472   0.358E-02
   1 F= -.62498643E+03 E0= -.62498643E+03  d E =-.749029E-22
  in kB      48.51783    48.22552    47.97923    -0.13157    -0.02610     0.03927
  external pressure =       48.24 kB  Pullay stress =        0.00 kB

P2 at 5 GPa, as DFT relaxed it:
P1; a 6.109, b 6.715, c 6.972, α 96.3, β 92.9, γ 116.2
Dy 0.919 0.493 0.427
Dy 0.438 0.058 0.062
Dy 0.712 0.951 0.471
Dy 0.712 0.642 0.936
Dy 0.100 0.341 0.867
Al 0.321 0.115 0.604
Al 0.366 0.401 0.387
N 0.525 0.202 0.405
N 0.426 0.279 0.848
N 0.093 0.272 0.531
F 0.643 0.588 0.253
F 0.840 0.978 0.807
F 0.417 0.909 0.671
F 0.378 0.690 0.951
F 0.205 0.255 0.157
F 0.074 0.818 0.104
F 0.593 0.611 0.590
F 0.735 0.967 0.162
F 0.847 0.375 0.093
F 0.956 0.570 0.749
F 0.038 0.862 0.501
F 0.303 0.640 0.338
Dy has 7 to 9 N/F at 2.16–2.58 Å; Al has 5 or 6 N/F at 1.77–2.16 Å.

VASP's OSZICAR for P2 at 5 GPa, and the stress from its OUTCAR, to which the script adds a correction for the finite basis (the Pulay stress):
       N       E                     dE             d eps       ncg     rms          rms(c)
DAV:   1    -0.312551495852E+03   -0.31255E+03   -0.47168E+00  9920   0.160E+01    0.417E+00
DAV:   2    -0.312539889960E+03    0.11606E-01   -0.40356E-01 10824   0.428E+00    0.281E+00
DAV:   3    -0.312540553203E+03   -0.66324E-03   -0.14764E-01 11632   0.255E+00    0.128E+00
DAV:   4    -0.312535454080E+03    0.50991E-02   -0.37913E-02 10968   0.176E+00    0.572E-01
DAV:   5    -0.312535500448E+03   -0.46368E-04   -0.28232E-03 11200   0.279E-01    0.140E-01
DAV:   6    -0.312535421166E+03    0.79282E-04   -0.49341E-04 11544   0.204E-01    0.669E-02
DAV:   7    -0.312535437618E+03   -0.16452E-04   -0.88847E-05 11288   0.564E-02    0.283E-02
DAV:   8    -0.312535435473E+03    0.21451E-05   -0.59421E-06  5272   0.375E-02
   1 F= -.31253544E+03 E0= -.31253544E+03  d E =-.113749E-14
  in kB      47.66835    47.32775    46.49877     0.20446     0.02824     0.22214
  external pressure =       47.16 kB  Pullay stress =        0.00 kB

P3 at 5 GPa, as DFT relaxed it:
Cm; a 16.786, b 3.496, c 9.052, α 90.0, β 112.7, γ 90.0
Dy 2a 0.624 0.500 0.186
Dy 2a 0.772 0.000 0.530
Dy 2a 0.850 0.000 0.209
Dy 2a 0.697 0.000 0.864
Dy 2a 0.903 0.500 0.918
Al 2a 0.559 0.000 0.451
Al 2a 0.514 0.500 0.670
N 2a 0.803 0.500 0.028
N 2a 0.639 0.000 0.361
N 2a 0.554 0.000 0.653
F 2a 0.775 0.500 0.349
F 2a 0.702 0.500 0.670
F 2a 0.544 0.000 0.032
F 2a 0.704 0.000 0.127
F 2a 0.946 0.500 0.308
F 2a 0.620 0.500 0.904
F 2a 0.538 0.500 0.423
F 2a 0.905 0.000 0.497
F 2a 0.851 0.500 0.646
F 2a 0.953 0.000 0.094
F 2a 0.961 0.000 0.806
F 2a 0.814 0.000 0.799
Dy has 7 to 9 N/F at 2.15–2.54 Å; Al has 4 or 5 N/F at 1.78–1.90 Å.

VASP's OSZICAR for P3 at 5 GPa, and the stress from its OUTCAR, to which the script adds a correction for the finite basis (the Pulay stress):
       N       E                     dE             d eps       ncg     rms          rms(c)
DAV:   1    -0.312194569843E+03   -0.31219E+03   -0.60005E+00  9360   0.182E+01    0.409E+00
DAV:   2    -0.312072282729E+03    0.12229E+00   -0.74990E-01  9816   0.714E+00    0.277E+00
DAV:   3    -0.312073396398E+03   -0.11137E-02   -0.16741E-01 10224   0.240E+00    0.175E+00
DAV:   4    -0.312072062619E+03    0.13338E-02   -0.35312E-02  9640   0.161E+00    0.635E-01
DAV:   5    -0.312070791425E+03    0.12712E-02   -0.60755E-03  9792   0.575E-01    0.126E-01
DAV:   6    -0.312070831367E+03   -0.39942E-04   -0.11973E-03  9736   0.228E-01    0.594E-02
DAV:   7    -0.312070820919E+03    0.10448E-04   -0.11527E-04  9944   0.787E-02    0.276E-02
DAV:   8    -0.312070821111E+03   -0.19203E-06   -0.14242E-05  6312   0.343E-02
   1 F= -.31207082E+03 E0= -.31207082E+03  d E =-.339785E-25
  in kB      47.45223    47.41099    47.62357     0.00000     0.00000     0.00998
  external pressure =       47.50 kB  Pullay stress =        0.00 kB

S1 at 5 GPa, as DFT relaxed it:
Cc; a 7.599, b 25.063, c 5.864, α 90.0, β 100.1, γ 90.0
Dy 4a 0.989 0.954 0.185
Dy 4a 0.897 0.824 0.842
Dy 4a 0.902 0.737 0.348
Dy 4a 0.794 0.602 0.214
Dy 4a 0.075 0.627 0.817
Al 4a 0.848 0.503 0.983
Al 4a 0.219 0.533 0.119
N 4a 0.996 0.560 0.023
N 4a 0.314 0.501 0.389
N 4a 0.712 0.513 0.204
F 4a 0.776 0.809 0.457
F 4a 0.048 0.788 0.149
F 4a 0.424 0.760 0.229
F 4a 0.899 0.656 0.514
F 4a 0.984 0.670 0.114
F 4a 0.319 0.600 0.105
F 4a 0.695 0.780 0.004
F 4a 0.080 0.893 0.934
F 4a 0.655 0.688 0.205
F 4a 0.780 0.881 0.089
F 4a 0.137 0.887 0.380
F 4a 0.968 0.560 0.538
Dy has 6 to 8 N/F at 2.12–2.56 Å; Al has 4 N/F at 1.80–1.85 Å.

VASP's OSZICAR for S1 at 5 GPa, and the stress from its OUTCAR, to which the script adds a correction for the finite basis (the Pulay stress):
       N       E                     dE             d eps       ncg     rms          rms(c)
DAV:   1    -0.626050341071E+03   -0.62605E+03   -0.86717E+00  7592   0.165E+01    0.585E+00
DAV:   2    -0.626042838039E+03    0.75030E-02   -0.10910E+00  8288   0.497E+00    0.418E+00
DAV:   3    -0.626034003810E+03    0.88342E-02   -0.25226E-01  8760   0.266E+00    0.206E+00
DAV:   4    -0.626026981433E+03    0.70224E-02   -0.74196E-02  8984   0.151E+00    0.697E-01
DAV:   5    -0.626025826333E+03    0.11551E-02   -0.51307E-03  8384   0.369E-01    0.218E-01
DAV:   6    -0.626026000507E+03   -0.17417E-03   -0.18167E-03  8408   0.200E-01    0.135E-01
DAV:   7    -0.626025908884E+03    0.91623E-04   -0.13823E-04  7784   0.744E-02    0.608E-02
DAV:   8    -0.626025862218E+03    0.46666E-04   -0.89329E-05  7224   0.681E-02    0.174E-02
DAV:   9    -0.626025860958E+03    0.12603E-05   -0.63702E-05  6896   0.395E-02
   1 F= -.62602586E+03 E0= -.62602586E+03  d E =-.821902E-19
  in kB      47.17142    47.34891    46.95358    -0.00000    -0.00000     0.00689
  external pressure =       47.16 kB  Pullay stress =        0.00 kB

AlN at 5 GPa, as DFT relaxed it:
P63mc; a 3.080, b 3.080, c 4.927, α 90.0, β 90.0, γ 120.0
Al 2b 0.667 0.333 0.501
N 2b 0.667 0.333 0.119
Al has 4 N at 1.87–1.88 Å.

VASP's OSZICAR for AlN at 5 GPa, and the stress from its OUTCAR, to which the script adds a correction for the finite basis (the Pulay stress):
       N       E                     dE             d eps       ncg     rms          rms(c)
DAV:   1    -0.380458936384E+02   -0.38046E+02   -0.10293E+00  3008   0.376E+00    0.225E+00
DAV:   2    -0.380407562586E+02    0.51374E-02   -0.51364E-02  3952   0.117E+00    0.209E+00
DAV:   3    -0.380409211562E+02   -0.16490E-03   -0.26985E-03  3280   0.197E-01    0.984E-01
DAV:   4    -0.380406973846E+02    0.22377E-03   -0.35147E-04  3408   0.138E-01    0.176E-01
DAV:   5    -0.380406108820E+02    0.86503E-04   -0.22657E-05  3968   0.248E-02    0.379E-02
DAV:   6    -0.380405939230E+02    0.16959E-04   -0.67745E-07  2736   0.398E-03    0.577E-03
DAV:   7    -0.380405888995E+02    0.50235E-05   -0.12995E-07  2640   0.379E-03    0.276E-03
DAV:   8    -0.380405901534E+02   -0.12539E-05   -0.22874E-08  2464   0.840E-04    0.106E-03
DAV:   9    -0.380405908934E+02   -0.74000E-06   -0.81390E-09  2400   0.105E-03
   1 F= -.38040591E+02 E0= -.38040591E+02  d E =-.218545E-22
  in kB      48.16627    48.16627    48.43854     0.00000    -0.00000    -0.00000
  external pressure =       48.26 kB  Pullay stress =        0.00 kB
